# Self-consistent phonons for S153: Sr2HSN

Its self-consistent runs, the preliminary ones and those for corrections included. Energies and band edges depend on the cutoff and k-points, and different programs and functionals share no zero. A gap that is reported also takes in k-points off these meshes
| Program | Functional | Cutoff (eV) | Cell | Å³/atom | k-points | Energy (eV) | Band edges on its mesh (eV) | Pressure (GPa) | Largest force (eV/Å) |
| --- | --- | --- | --- | --- | --- | --- | --- | --- | --- |
| Our DFT code | r2scan+rvv10 | 500 | Sr8N4H4S4 | 19.564 | 12 | −33681.53646 | 6.1554 8.8337 | −0.074 | 0.0202 |
| Our DFT code | r2scan+rvv10 | 500 | Sr8N4H4S4 | 19.539 | 12 | −33681.53662 | 6.1668 8.8485 | 0.004 | 0.0067 |
| Our DFT code | r2scan+rvv10 | 500 | Sr8N4H4S4 | 19.539 | 33 | −33681.53802 | 6.1667 8.8485 | 0.003 | 0.0068 |
| Our DFT code | r2scan+rvv10 | 500 | Sr8N4H4S4 | 19.539 | 8 | −33681.53791 | 6.0949 9.1052 | 0.003 | 0.0067 |
| Our DFT code | r2scan+rvv10 | 500 | Sr16N8H8S8 | 20.124 | 4 | −67358.48434 | 5.9602 8.7688 | −0.188 | 3.7448 |
| Our DFT code | r2scan+rvv10 | 500 | Sr16N8H8S8 | 20.124 | 4 | −67359.43557 | 6.0466 8.7809 | 0.229 | 7.8987 |
| Our DFT code | r2scan+rvv10 | 500 | Sr16N8H8S8 | 20.124 | 4 | −67358.18268 | 5.9136 8.7516 | −0.896 | 11.8462 |
| Our DFT code | r2scan+rvv10 | 500 | Sr16N8H8S8 | 20.124 | 4 | −67359.05971 | 5.8664 8.6811 | 0.339 | 7.9633 |
| Our DFT code | r2scan+rvv10 | 500 | Sr16N8H8S8 | 20.124 | 4 | −67359.59263 | 6.0288 8.8426 | −0.520 | 4.0009 |
| Our DFT code | r2scan+rvv10 | 500 | Sr16N8H8S8 | 20.124 | 4 | −67358.68790 | 5.9295 8.3467 | −0.023 | 5.6956 |
| Our DFT code | r2scan+rvv10 | 500 | Sr16N8H8S8 | 20.124 | 4 | −67358.89274 | 5.9457 8.7140 | 0.178 | 5.8488 |
| Our DFT code | r2scan+rvv10 | 500 | Sr16N8H8S8 | 20.124 | 4 | −67359.18263 | 5.9705 8.6205 | −1.341 | 4.3603 |
| Our DFT code | r2scan+rvv10 | 500 | Sr16N8H8S8 | 20.124 | 4 | −67358.59012 | 5.9491 8.6766 | −1.103 | 6.3222 |
| Our DFT code | r2scan+rvv10 | 500 | Sr16N8H8S8 | 20.124 | 4 | −67359.81403 | 5.9614 8.6238 | −0.287 | 3.6164 |
| Our DFT code | r2scan+rvv10 | 500 | Sr16N8H8S8 | 20.124 | 4 | −67359.94826 | 5.9904 8.7339 | −1.271 | 2.9673 |
| Our DFT code | r2scan+rvv10 | 500 | Sr16N8H8S8 | 20.124 | 4 | −67360.19236 | 5.8732 8.8538 | −1.293 | 3.9917 |
| Our DFT code | r2scan+rvv10 | 500 | Sr16N8H8S8 | 20.124 | 4 | −67358.71129 | 5.8389 8.7570 | −0.648 | 12.3399 |
| Our DFT code | r2scan+rvv10 | 500 | Sr16N8H8S8 | 20.124 | 4 | −67359.33216 | 5.8718 8.7464 | 0.112 | 7.8708 |
